# A pull to the peak of the stress for S1: Ca2GaBr3O10

Its self-consistent runs, the preliminary ones and those for corrections included. Energies and band edges depend on the cutoff and k-points, and different programs and functionals share no zero. A gap that is reported also takes in k-points off these meshes
| Program | Functional | Cutoff (eV) | Cell | Å³/atom | k-points | Energy (eV) | Band edges on its mesh (eV) | Pressure (GPa) | Largest force (eV/Å) |
| --- | --- | --- | --- | --- | --- | --- | --- | --- | --- |
| Our DFT code | r2scan+rvv10 (spin) | 500 | Ca4Ga2Br6O20 | 19.676 | 10 | −42961.72085 | 1.3908 3.4054 | −0.261 | 0.2179 |
| Our DFT code | r2scan+rvv10 (spin) | 500 | Ca4Ga2Br6O20 | 19.344 | 10 | −42961.77758 | 1.5550 3.6056 | −0.065 | 0.0349 |
| Our DFT code | r2scan+rvv10 (spin) | 500 | Ca4Ga2Br6O20 | 19.358 | 10 | −42961.77656 | 1.5473 3.6190 | 0.001 | 0.0078 |
| Our DFT code | r2scan+rvv10 (spin) | 500 | Ca4Ga2Br6O20 | 19.358 | 42 | −42961.77659 | 1.5444 3.6190 | 0.001 | 0.0078 |
| Our DFT code | r2scan+rvv10 (spin) | 500 | Ca4Ga2Br6O20 | 19.442 | 16 | −42961.76818 | 1.5242 3.5837 | −0.163 | 0.0010 |
| Our DFT code | r2scan+rvv10 (spin) | 500 | Ca4Ga2Br6O20 | 19.637 | 16 | −42961.75695 | 1.4414 3.5059 | −0.420 | 0.0009 |
| Our DFT code | r2scan+rvv10 (spin) | 500 | Ca4Ga2Br6O20 | 19.637 | 16 | −42961.76483 | 1.4292 3.4995 | −0.245 | 0.0012 |
| Our DFT code | r2scan+rvv10 (spin) | 500 | Ca4Ga2Br6O20 | 19.441 | 16 | −42961.76647 | 1.5276 3.5697 | −0.158 | 0.0003 |
| Our DFT code | r2scan+rvv10 (spin) | 500 | Ca4Ga2Br6O20 | 19.441 | 16 | −42961.76684 | 1.5224 3.5826 | −0.160 | 0.0023 |
| Our DFT code | r2scan+rvv10 (spin) | 500 | Ca4Ga2Br6O20 | 19.441 | 16 | −42961.76264 | 1.5285 3.5926 | −0.166 | 0.0006 |
| Our DFT code | r2scan+rvv10 (spin) | 500 | Ca4Ga2Br6O20 | 19.403 | 16 | −42961.76832 | 1.5429 3.6009 | −0.143 | 0.0021 |
| Our DFT code | r2scan+rvv10 (spin) | 500 | Ca4Ga2Br6O20 | 19.525 | 16 | −42961.64805 | 1.5498 3.5429 | −0.522 | 0.0020 |
| Our DFT code | r2scan+rvv10 (spin) | 500 | Ca4Ga2Br6O20 | 19.578 | 16 | −42961.64824 | 1.5243 3.5198 | −0.555 | 0.0019 |
| Our DFT code | r2scan+rvv10 (spin) | 500 | Ca4Ga2Br6O20 | 19.782 | 16 | −42961.29305 | 1.5374 3.4042 | −1.011 | 0.0012 |
| Our DFT code | r2scan+rvv10 (spin) | 500 | Ca4Ga2Br6O20 | 19.785 | 16 | −42961.29339 | 1.5363 3.4019 | −1.028 | 0.0011 |
| Our DFT code | r2scan+rvv10 (spin) | 500 | Ca4Ga2Br6O20 | 19.958 | 16 | −42960.76950 | 1.5594 3.2608 | −1.395 | 0.0104 |
| Our DFT code | r2scan+rvv10 (spin) | 500 | Ca4Ga2Br6O20 | 19.958 | 16 | −42960.77368 | 1.5586 3.2458 | −1.393 | 0.0079 |
| Our DFT code | r2scan+rvv10 (spin) | 500 | Ca4Ga2Br6O20 | 19.910 | 16 | −42960.77441 | 1.5797 3.2585 | −1.356 | 0.0140 |
| Our DFT code | r2scan+rvv10 (spin) | 500 | Ca4Ga2Br6O20 | 19.989 | 16 | −42960.12043 | 1.6223 3.0865 | −1.620 | 0.0112 |
| Our DFT code | r2scan+rvv10 (spin) | 500 | Ca4Ga2Br6O20 | 20.179 | 16 | −42960.12830 | 1.5503 3.0532 | −1.712 | 0.0065 |
| Our DFT code | r2scan+rvv10 (spin) | 500 | Ca4Ga2Br6O20 | 20.089 | 16 | −42960.13248 | 1.5864 3.0750 | −1.691 | 0.0096 |
| Our DFT code | r2scan+rvv10 (spin) | 500 | Ca4Ga2Br6O20 | 20.236 | 16 | −42959.89542 | 1.7794 2.9785 |  | 0.1839 |
| Our DFT code | r2scan+rvv10 (spin) | 500 | Ca4Ga2Br6O20 | 20.236 | 16 | −42959.89803 | 1.7744 2.9842 | −0.657 | 0.0025 |
| Our DFT code | r2scan+rvv10 (spin) | 500 | Ca4Ga2Br6O20 | 20.290 | 16 | −42959.94359 | 1.7426 2.9586 | −0.647 | 0.0038 |
| Our DFT code | r2scan+rvv10 (spin) | 500 | Ca4Ga2Br6O20 | 20.286 | 16 | −42960.00273 | 1.7100 2.9505 | −0.662 | 0.0051 |
| Our DFT code | r2scan+rvv10 (spin) | 500 | Ca4Ga2Br6O20 | 20.079 | 16 | −42960.01604 | 1.7810 3.0205 | −0.574 | 0.0066 |
| Our DFT code | r2scan+rvv10 (spin) | 500 | Ca4Ga2Br6O20 | 19.976 | 16 | −42960.02149 | 1.8197 3.0508 | −0.568 | 0.0088 |
| Our DFT code | r2scan+rvv10 (spin) | 500 | Ca4Ga2Br6O20 | 19.946 | 16 | −42960.02333 | 1.8274 3.0594 | −0.592 | 0.0068 |
| Our DFT code | r2scan+rvv10 (spin) | 500 | Ca4Ga2Br6O20 | 19.898 | 16 | −42960.02327 | 1.8468 3.0763 | −0.607 | 0.0085 |
| Our DFT code | r2scan+rvv10 (spin) | 500 | Ca4Ga2Br6O20 | 19.932 | 16 | −42960.02369 | 1.8334 3.0632 | −0.612 | 0.0066 |
| Our DFT code | r2scan+rvv10 (spin) | 500 | Ca4Ga2Br6O20 | 20.004 | 16 | −42960.46894 | 1.5826 3.1654 | −1.532 | 0.0097 |
| Our DFT code | r2scan+rvv10 (spin) | 500 | Ca4Ga2Br6O20 | 20.167 | 16 | −42959.99333 | 1.7906 2.9271 | −0.676 | 0.0487 |
| Our DFT code | r2scan+rvv10 (spin) | 500 | Ca4Ga2Br6O20 | 20.167 | 16 | −42960.02200 | 1.8083 2.9855 | −0.627 | 0.0045 |
| Our DFT code | r2scan+rvv10 (spin) | 500 | Ca4Ga2Br6O20 | 20.242 | 16 | −42960.09058 | 1.7533 2.9739 | −0.672 | 0.0055 |
| Our DFT code | r2scan+rvv10 (spin) | 500 | Ca4Ga2Br6O20 | 20.047 | 16 | −42960.12489 | 1.8065 3.0464 | −0.621 | 0.0113 |
| Our DFT code | r2scan+rvv10 (spin) | 500 | Ca4Ga2Br6O20 | 19.912 | 16 | −42960.13740 | 1.8573 3.0892 | −0.572 | 0.0077 |
| Our DFT code | r2scan+rvv10 (spin) | 500 | Ca4Ga2Br6O20 | 19.806 | 16 | −42960.14129 | 1.8994 3.1208 | −0.551 | 0.0078 |
| Our DFT code | r2scan+rvv10 (spin) | 500 | Ca4Ga2Br6O20 | 19.794 | 16 | −42960.14155 | 1.9026 3.1283 | −0.560 | 0.0078 |
| Our DFT code | r2scan+rvv10 (spin) | 500 | Ca4Ga2Br6O20 | 19.749 | 16 | −42960.14132 | 1.9219 3.1470 | −0.552 | 0.0085 |
| Our DFT code | r2scan+rvv10 (spin) | 500 | Ca4Ga2Br6O20 | 19.777 | 16 | −42960.14169 | 1.9098 3.1336 | −0.564 | 0.0105 |
| Our DFT code | r2scan+rvv10 (spin) | 500 | Ca4Ga2Br6O20 | 20.047 | 16 | −42960.30442 | 1.5841 3.1212 | −1.611 | 0.0110 |
| Our DFT code | r2scan+rvv10 (spin) | 500 | Ca4Ga2Br6O20 | 20.129 | 16 | −42959.95331 | 1.5928 3.0270 | −1.759 | 0.0090 |
